# Thermal conductivity of the lattice: Fr5Hg, polymorph S142

The DFT runs are in VASP (r²SCAN+rVV10).

Fr5Hg is treated as an alloy, with no charges.

Thermal conductivity of the lattice of polymorph S142, from three-phonon and isotope scattering in PET-MAD (phono3py, relaxation times, with the terms between branches)
| T (K) | Mean over directions (W/(m K)) | Share from coherence between branches |
| --- | --- | --- |
| 100 | 0.0929 | 75% |
| 200 | 0.0701 | 83% |
| 300 | 0.0575 | 87% |
| 600 | 0.0379 | 90% |
| 900 | 0.0281 | 91% |

At 300 K, in W/(m K)
| Mean | Error bar | Along a | Along b | Along c | Mean with 30 nm grains |
| --- | --- | --- | --- | --- | --- |
| 0.06 | ±0.03 | 0.0343 | 0.0292 | 0.109 | 0.0573 |

Sources of the error bar of S142, added in quadrature
| Source | Arithmetic | Change (W/(m K)) |
| --- | --- | --- |
| Mesh, carried on to an endless one | (0.058 − 0.058)/(∛(1200/225) − 1) | 0.000 |
| Range of the constants | 0.081 − 0.058 | 0.023 |
| The potential against DFT, in the particle part | 0.008 × (1.04²/0.78^3.5 − 1) | 0.013 |
| The potential against DFT, in the coherence | 0.050 × (1/√0.78 − 1) | 0.007 |

Diffusivity κ/C and effusivity √(κC) of S142, from the mean conductivity and the harmonic heat capacity
| T (K) | κ (W/(m K)) | C (MJ/(m³ K)) | Diffusivity (mm²/s) | Effusivity (W √s/(m² K)) |
| --- | --- | --- | --- | --- |
| 100 | 0.0929 | 0.382 | 0.243 | 190 |
| 300 | 0.0575 | 0.390 | 0.148 | 150 |
| 600 | 0.0379 | 0.390 | 0.0972 | 120 |

The modes of S142 at 300 K, with medians weighted by the heat carried as particles
| Median frequency (THz) | Speed (km/s) | Lifetime (ps) | Mean free path (nm) |
| --- | --- | --- | --- |
| 0.4 | 0.53 | 0.92 | 0.43 |

Anharmonicity of S142
| T (K) | Width ÷ frequency, capped at 100%, mean by heat capacity | Heat capacity in overdamped modes | Anharmonic share of the rms force |
| --- | --- | --- | --- |
| 100 | 20.3% | 0.0% | 62% |
| 300 | 60.1% | 6.7% | 88% |
| 600 | 93.5% | 65.0% | 91% |

The potential's forces over r²SCAN+rVV10's, in a shaken cell of S142
| Part | Ratio | Rms miss |
| --- | --- | --- |
| Harmonic | 0.78 | 32% |
| Anharmonic | 1.04 | 67% |

Limits and warnings
The bar is the mean's alone, and covers the mesh and the range of the third-order constants, and the potential's difference from DFT. It doesn't cover the harmonic supercell's size, four-phonon scattering, the shift of frequencies with temperature or defects, which may matter more.
In S142 a shorter range for the third-order constants changes the value by 41%, so it isn't converged in that range.
In S142 the modes' widths at 300 K average 60% of their frequencies, counting none as over 100%, and modes wider than their frequency hold 6.7% of the heat capacity. The theory takes the widths to be small, so the value is far rougher than its bar.
This is the lattice's part alone. If it is a metal, as in the DFT that relaxed it, the electrons carry heat too and scatter the phonons, and both are left out.
For these phonons DFT's structure of S142 was relaxed afresh in PET-MAD, which changed it by 12.9% in volume and up to 0.67 Å in an atom's place. The phonons are those of the result, which can differ from the search's structure too.
In S142 62% of the rms force at 100 K isn't harmonic, so its values at that temperature and above are rough.
The values are for a perfect crystal, and assume that the phase survives at each temperature.

Potential
The potential here is PET-MAD (pet-mad-s v1.6.0), an open one that learned r²SCAN and covers these elements. It has no spin–orbit coupling, and no bar covers that. Fr is given a mass of 223.02, and the heat and damage of radioactive decay are left out.

Wall time and hardware
The test of anharmonicity, the third-order constants and phono3py's three runs, in PET-MAD, for S142 (12 atoms in the cell): 388 s on 60 CPU cores, of which the potential used 32.
Three self-consistent points with forces in r²SCAN+rVV10 (VASP, without symmetry), for S142 (24 atoms in the cell): 58 min on 16 CPU cores.


